# A molecule's splitting by DFT for S12: Ba4Ti3Si3

Its self-consistent runs, the preliminary ones and those for corrections included. Energies and band edges depend on the cutoff and k-points, and different programs and functionals share no zero. A gap that is reported also takes in k-points off these meshes
| Program | Functional | Cutoff (eV) | Cell | Å³/atom | k-points | Energy (eV) | Band edges on its mesh (eV) | Pressure (GPa) | Largest force (eV/Å) |
| --- | --- | --- | --- | --- | --- | --- | --- | --- | --- |
| Our DFT code | r2scan | 500 | Ba24Ti18Si18 | 32.241 | 4 | −199751.63299 |  | 0.474 | 0.0505 |
| Our DFT code | r2scan | 500 | Ba24Ti18Si18 | 32.750 | 11 | −199751.66849 |  | 0.000 | 0.0042 |
| Our DFT code | r2scan | 500 | Ba24Ti18Si18 | 32.750 | 30 | −199751.66757 |  | −0.000 | 0.0059 |
| Our DFT code | r2scan | 500 | Ba24Si18Ti18 | 54.519 | 8 | −199746.79842 |  | −0.043 | 0.6407 |
| Our DFT code | r2scan | 500 | Ba24Si18Ti18 | 54.519 | 8 | −199746.90075 |  | −0.029 | 0.2879 |
| Our DFT code | r2scan | 500 | Ba24Si18Ti18 | 54.519 | 8 | −199746.81350 |  | −0.016 | 0.6405 |
| Our DFT code | r2scan | 500 | N2 | 975.000 | 1 | −769.62410 | −10.6329 −1.5162 | 0.000 | 0.0026 |
| Our DFT code | r2scan | 500 | Ba24Si18Ti18N2 | 52.760 | 6 | −200516.64431 |  | 0.022 | 0.3187 |
| Our DFT code | r2scan | 500 | Ba24Si18Ti18 | 54.519 | 6 | −199746.89291 |  | −0.025 | 0.2874 |
| Our DFT code | r2scan | 500 | Ba24Si18Ti18N2 | 52.760 | 6 | −200516.15042 |  | 0.008 | 0.3101 |
| Our DFT code | r2scan | 500 | Ba24Si18Ti18N2 | 52.760 | 6 | −200516.67193 |  | 0.021 | 0.2866 |
| Our DFT code | r2scan | 500 | Ba24Si18Ti18N2 | 52.760 | 6 | −200516.67249 |  | 0.023 | 0.2866 |
| Our DFT code | r2scan | 500 | Ba24Si18Ti18N2 | 52.760 | 6 | −200516.84887 |  | 0.053 | 1.4566 |
| Our DFT code | r2scan | 500 | Ba24Si18Ti18N2 | 52.760 | 6 | −200516.53088 |  | −0.044 | 0.9442 |
| Our DFT code | r2scan | 500 | Ba24Si18Ti18N2 | 52.760 | 6 | −200516.54299 |  | −0.019 | 0.2869 |
| Our DFT code | r2scan | 500 | Ba24Si18Ti18N2 | 52.760 | 6 | −200516.53952 |  | −0.009 | 0.2869 |
| Our DFT code | r2scan | 500 | Ba24Si18Ti18N2 | 52.760 | 6 | −200516.62181 |  | −0.056 | 0.2869 |
| Our DFT code | r2scan | 500 | Ba24Si18Ti18N2 | 52.760 | 6 | −200516.71583 |  | −0.043 | 0.2868 |
| Our DFT code | r2scan | 500 | Ba24Si18Ti18N2 | 52.760 | 6 | −200516.73566 |  | 0.000 | 0.2910 |
| Our DFT code | r2scan | 500 | Ba24Si18Ti18N2 | 52.760 | 6 | −200516.73925 |  | 0.005 | 0.3323 |
| Our DFT code | r2scan | 500 | Ba24Si18Ti18N2 | 52.760 | 6 | −200516.68273 |  | 0.018 | 0.4690 |
| Our DFT code | r2scan | 500 | Ba24Si18Ti18N2 | 52.760 | 6 | −200516.42294 |  | 0.040 | 0.4942 |
| Our DFT code | r2scan | 500 | Ba24Si18Ti18N2 | 52.760 | 6 | −200515.38877 |  | 0.042 | 0.9081 |
| Our DFT code | r2scan | 500 | Ba24Si18Ti18N2 | 52.760 | 6 | −200515.94597 |  | −0.019 | 0.4341 |
| Our DFT code | r2scan | 500 | Ba24Si18Ti18N2 | 52.760 | 6 | −200516.47111 |  | −0.067 | 0.6959 |
| Our DFT code | r2scan | 500 | Ba24Si18Ti18N2 | 52.760 | 6 | −200517.17388 |  | −0.032 | 0.3640 |
| Our DFT code | r2scan | 500 | Ba24Si18Ti18N2 | 52.760 | 6 | −200517.25017 |  | 0.006 | 0.3873 |
| Our DFT code | r2scan | 500 | Ba24Si18Ti18N2 | 52.760 | 6 | −200515.31136 |  | 0.043 | 0.7073 |
| Our DFT code | r2scan | 500 | Ba24Si18Ti18N2 | 52.760 | 6 | −200515.40282 |  | 0.017 | 1.2285 |
| Our DFT code | r2scan | 500 | Ba24Si18Ti18N2 | 52.760 | 6 | −200515.37946 |  | 0.025 | 0.3096 |
| Our DFT code | r2scan | 500 | Ba24Si18Ti18N2 | 52.760 | 6 | −200515.38508 |  | 0.022 | 0.4806 |
| Our DFT code | r2scan | 500 | Ba24Si18Ti18N2 | 52.760 | 6 | −200515.40692 |  | 0.016 | 0.3598 |
| Our DFT code | r2scan | 500 | Ba24Si18Ti18N2 | 52.760 | 6 | −200515.42359 |  | 0.001 | 0.2870 |
| Our DFT code | r2scan | 500 | Ba24Si18Ti18N2 | 52.760 | 6 | −200515.44139 |  | −0.008 | 0.2869 |
| Our DFT code | r2scan | 500 | Ba24Si18Ti18N2 | 52.760 | 6 | −200515.44689 |  | −0.003 | 0.2868 |
| Our DFT code | r2scan | 500 | Ba24Si18Ti18N2 | 52.760 | 6 | −200515.45334 |  | 0.002 | 0.2868 |
| Our DFT code | r2scan | 500 | Ba24Si18Ti18N2 | 52.760 | 6 | −200515.45865 |  | 0.005 | 0.2868 |
| Our DFT code | r2scan | 500 | Ba24Si18Ti18N2 | 52.760 | 6 | −200515.46384 |  | 0.011 | 0.2869 |
| Our DFT code | r2scan | 500 | Ba24Si18Ti18N2 | 52.760 | 6 | −200515.46740 |  | 0.012 | 0.2869 |
| Our DFT code | r2scan | 500 | Ba24Si18Ti18N2 | 52.760 | 6 | −200515.50520 |  | 0.000 | 0.8370 |
| Our DFT code | r2scan | 500 | Ba24Si18Ti18N2 | 52.760 | 6 | −200515.45884 |  | −0.118 | 0.6441 |
| Our DFT code | r2scan | 500 | Ba24Si18Ti18 | 54.519 | 6 | −199746.80525 |  | −0.012 | 0.6407 |
| Our DFT code | r2scan | 500 | Ba24Si18Ti18N2 | 52.760 | 6 | −200515.52797 |  | −0.021 | 0.6444 |
| Our DFT code | r2scan | 500 | Ba24Si18Ti18N2 | 52.760 | 6 | −200515.53151 |  | −0.046 | 0.6444 |
| Our DFT code | r2scan | 500 | Ba24Si18Ti18N2 | 52.760 | 6 | −200515.61282 |  | −0.018 | 0.6445 |
| Our DFT code | r2scan | 500 | Ba24Si18Ti18N2 | 52.760 | 6 | −200516.43897 |  | −0.031 | 0.9843 |
| Our DFT code | r2scan | 500 | Ba24Si18Ti18N2 | 52.760 | 6 | −200516.44803 |  | 0.016 | 0.6409 |
| Our DFT code | r2scan | 500 | Ba24Si18Ti18N2 | 52.760 | 6 | −200516.49448 |  | −0.032 | 0.6409 |
| Our DFT code | r2scan | 500 | Ba24Si18Ti18N2 | 52.760 | 6 | −200516.55162 |  | −0.048 | 0.7701 |
| Our DFT code | r2scan | 500 | Ba24Si18Ti18N2 | 52.760 | 6 | −200516.56092 |  | −0.026 | 0.6411 |
| Our DFT code | r2scan | 500 | Ba24Si18Ti18N2 | 52.760 | 6 | −200516.54911 |  | −0.019 | 0.6411 |
| Our DFT code | r2scan | 500 | Ba24Si18Ti18N2 | 52.760 | 6 | −200516.52217 |  | −0.023 | 0.6412 |
| Our DFT code | r2scan | 500 | Ba24Si18Ti18N2 | 52.760 | 6 | −200516.48666 |  | −0.048 | 0.6414 |
| Our DFT code | r2scan | 500 | Ba24Si18Ti18N2 | 52.760 | 6 | −200516.52580 |  | −0.065 | 0.6415 |
| Our DFT code | r2scan | 500 | Ba24Si18Ti18N2 | 52.760 | 6 | −200516.60742 |  | −0.083 | 0.6417 |
| Our DFT code | r2scan | 500 | Ba24Si18Ti18N2 | 52.760 | 6 | −200516.79808 |  | −0.067 | 0.6424 |
| Our DFT code | r2scan | 500 | Ba24Si18Ti18N2 | 52.760 | 6 | −200516.99983 |  | −0.111 | 0.6426 |
| Our DFT code | r2scan | 500 | Ba24Si18Ti18N2 | 52.760 | 6 | −200517.25461 |  | −0.152 | 0.7807 |
| Our DFT code | r2scan | 500 | Ba24Si18Ti18N2 | 52.760 | 6 | −200517.53919 |  | −0.118 | 0.6432 |
| Our DFT code | r2scan | 500 | Ba24Si18Ti18N2 | 52.760 | 6 | −200516.17006 |  | 0.004 | 0.2862 |
| Our DFT code | r2scan | 500 | Ba24Si18Ti18N2 | 52.760 | 6 | −200516.17338 |  | 0.006 | 0.2861 |
| Our DFT code | r2scan | 500 | Ba24Si18Ti18N2 | 52.760 | 6 | −200516.26379 |  | 0.024 | 1.0422 |
| Our DFT code | r2scan | 500 | Ba24Si18Ti18N2 | 52.760 | 6 | −200516.53344 |  | −0.045 | 1.0220 |
| Our DFT code | r2scan | 500 | Ba24Si18Ti18N2 | 52.760 | 6 | −200516.56601 |  | −0.037 | 0.2871 |
| Our DFT code | r2scan | 500 | Ba24Si18Ti18N2 | 52.760 | 6 | −200516.68043 |  | −0.032 | 0.2868 |
| Our DFT code | r2scan | 500 | Ba24Si18Ti18N2 | 52.760 | 6 | −200516.67356 |  | −0.018 | 0.2870 |
| Our DFT code | r2scan | 500 | Ba24Si18Ti18N2 | 52.760 | 6 | −200516.67996 |  | −0.029 | 0.4522 |
| Our DFT code | r2scan | 500 | Ba24Si18Ti18N2 | 52.760 | 6 | −200516.80306 |  | −0.007 | 0.2866 |
| Our DFT code | r2scan | 500 | Ba24Si18Ti18N2 | 52.760 | 6 | −200517.11817 |  | −0.065 | 0.3990 |
| Our DFT code | r2scan | 500 | Ba24Si18Ti18N2 | 52.760 | 6 | −200516.83567 |  | −0.024 | 0.3685 |
| Our DFT code | r2scan | 500 | Ba24Si18Ti18N2 | 52.760 | 6 | −200516.64784 |  | 0.012 | 0.3715 |
| Our DFT code | r2scan | 500 | Ba24Si18Ti18N2 | 52.760 | 6 | −200516.29617 |  | 0.028 | 0.7850 |
| Our DFT code | r2scan | 500 | Ba24Si18Ti18N2 | 52.760 | 6 | −200515.75811 |  | 0.005 | 0.6979 |
| Our DFT code | r2scan | 500 | Ba24Si18Ti18N2 | 52.760 | 6 | −200515.80695 |  | 0.039 | 0.5722 |
| Our DFT code | r2scan | 500 | Ba24Si18Ti18N2 | 52.760 | 6 | −200516.02613 |  | −0.001 | 0.3679 |
| Our DFT code | r2scan | 500 | Ba24Si18Ti18N2 | 52.760 | 6 | −200516.11117 |  | 0.028 | 0.5522 |
| Our DFT code | r2scan | 500 | Ba24Si18Ti18N2 | 52.760 | 6 | −200515.65362 |  | −0.016 | 0.9639 |
| Our DFT code | r2scan | 500 | Ba24Si18Ti18N2 | 52.760 | 6 | −200515.75020 |  | −0.018 | 0.5809 |
| Our DFT code | r2scan | 500 | Ba24Si18Ti18N2 | 52.760 | 6 | −200515.79342 |  | −0.005 | 0.6008 |
| Our DFT code | r2scan | 500 | Ba24Si18Ti18N2 | 52.760 | 6 | −200515.78165 |  | −0.057 | 0.6456 |
| Our DFT code | r2scan | 500 | Ba24Si18Ti18N2 | 52.760 | 6 | −200515.77319 |  | −0.035 | 0.3386 |
| Our DFT code | r2scan | 500 | Ba24Si18Ti18N2 | 52.760 | 6 | −200515.74232 |  | −0.062 | 0.3264 |
| Our DFT code | r2scan | 500 | Ba24Si18Ti18N2 | 52.760 | 6 | −200515.71407 |  | −0.070 | 0.3270 |
| Our DFT code | r2scan | 500 | Ba24Si18Ti18N2 | 52.760 | 6 | −200515.67461 |  | −0.087 | 0.3202 |
| Our DFT code | r2scan | 500 | Ba24Si18Ti18N2 | 52.760 | 6 | −200515.63368 |  | −0.057 | 0.3825 |
| Our DFT code | r2scan | 500 | Ba24Si18Ti18N2 | 52.760 | 6 | −200515.63006 |  | −0.075 | 0.3605 |
| Our DFT code | r2scan | 500 | Ba24Si18Ti18N2 | 52.760 | 6 | −200515.64361 |  | −0.081 | 0.3626 |
| Our DFT code | r2scan | 500 | Ba24Si18Ti18N2 | 52.760 | 6 | −200515.69839 |  | −0.080 | 0.3511 |
| Our DFT code | r2scan | 500 | Ba24Si18Ti18N2 | 52.760 | 6 | −200515.75018 |  | −0.068 | 0.3309 |
| Our DFT code | r2scan | 500 | Ba24Si18Ti18N2 | 52.760 | 6 | −200515.77550 |  | −0.052 | 0.3188 |
| Our DFT code | r2scan | 500 | Ba24Si18Ti18N2 | 52.760 | 6 | −200515.79796 |  | −0.032 | 0.2995 |
| Our DFT code | r2scan | 500 | Ba24Si18Ti18N2 | 52.760 | 6 | −200515.81927 |  | −0.020 | 0.2857 |
| Our DFT code | r2scan | 500 | Ba24Si18Ti18N2 | 52.760 | 6 | −200515.85085 |  | −0.015 | 0.2857 |
| Our DFT code | r2scan | 500 | Ba24Si18Ti18N2 | 52.760 | 6 | −200515.86240 |  | −0.006 | 0.2856 |
| Our DFT code | r2scan | 500 | Ba24Si18Ti18N2 | 52.760 | 6 | −200515.87619 |  | 0.004 | 0.2855 |
| Our DFT code | r2scan | 500 | Ba24Si18Ti18N2 | 52.760 | 6 | −200515.89113 |  | 0.009 | 0.2853 |
| Our DFT code | r2scan | 500 | Ba24Si18Ti18N2 | 52.760 | 6 | −200515.90053 |  | 0.005 | 0.2850 |
| Our DFT code | r2scan | 500 | Ba24Si18Ti18N2 | 52.760 | 6 | −200517.96962 |  | 0.018 | 0.2875 |
| Our DFT code | r2scan | 500 | Ba24Si18Ti18N2 | 52.760 | 6 | −200517.50573 |  | −0.023 | 0.4107 |
| Our DFT code | r2scan | 500 | Ba24Si18Ti18N2 | 52.760 | 6 | −200517.41115 |  | −0.144 | 0.4056 |
| Our DFT code | r2scan | 500 | Ba24Si18Ti18N2 | 52.760 | 6 | −200517.44096 |  | −0.148 | 0.3931 |
| Our DFT code | r2scan | 500 | Ba24Si18Ti18N2 | 52.760 | 6 | −200517.25029 |  | 0.006 | 0.3882 |
| Our DFT code | r2scan | 500 | Ba24Si18Ti18N2 | 52.760 | 6 | −200518.00624 |  | −0.006 | 0.2878 |
| Our DFT code | r2scan | 500 | Ba24Si18Ti18N2 | 52.760 | 6 | −200519.49258 |  | −0.029 | 0.2880 |
| Our DFT code | r2scan | 500 | Ba24Si18Ti18N2 | 52.760 | 14 | −200516.68504 |  | 0.019 | 0.2866 |
| Our DFT code | r2scan | 500 | Ba24Si18Ti18 | 54.519 | 14 | −199746.89893 |  | −0.029 | 0.2877 |
| Our DFT code | r2scan | 500 | Ba24Si18Ti18 | 54.519 | 6 | −199746.89331 |  | −0.025 | 0.2873 |
| Our DFT code | r2scan | 500 | Ba24Si18Ti18N2 | 52.760 | 14 | −200518.00855 |  | −0.009 | 0.2874 |
| Our DFT code | r2scan | 500 | Ba24Si18Ti18N2 | 52.760 | 14 | −200519.50428 |  | −0.033 | 0.2876 |
